# Phonons of F1-1 in DFT: Ti2Sn3S7O28

Calculated with VASP (r²SCAN+rVV10) and phonopy.

## The displacements

| Run | Atom | Displacement (Å) | Energy above the undisplaced cell (meV) | Restoring force over displacement (eV/Å²) | Electronic steps |
| --- | --- | --- | --- | --- | --- |
| 1 | O 1 | 0.0200 0.0000 0.0000 | 9.31 | 43.596 | 15 |
| 2 | O 1 | 0.0080 0.0183 −0.0000 | 2.02 | 9.195 | 15 |
| 3 | O 1 | −0.0021 −0.0050 0.0192 | 1.65 | 8.242 | 15 |
| 4 | O 3 | 0.0200 0.0000 0.0000 | 2.77 | 13.782 | 15 |
| 5 | O 3 | 0.0080 0.0183 −0.0000 | 2.74 | 13.014 | 15 |
| 6 | O 3 | −0.0021 −0.0050 0.0192 | 9.34 | 48.699 | 15 |
| 7 | O 5 | 0.0200 0.0000 0.0000 | 2.22 | 10.493 | 15 |
| 8 | O 5 | 0.0080 0.0183 −0.0000 | 12.49 | 60.759 | 15 |
| 9 | O 5 | −0.0021 −0.0050 0.0192 | 2.04 | 10.039 | 15 |
| 10 | O 7 | 0.0200 0.0000 0.0000 | 7.65 | 39.321 | 15 |
| 11 | O 7 | 0.0080 0.0183 −0.0000 | 4.98 | 24.855 | 15 |
| 12 | O 7 | −0.0021 −0.0050 0.0192 | 3.80 | 18.205 | 15 |
| 13 | O 9 | 0.0200 0.0000 0.0000 | 2.47 | 13.402 | 15 |
| 14 | O 9 | 0.0080 0.0183 −0.0000 | 4.91 | 23.272 | 15 |
| 15 | O 9 | −0.0021 −0.0050 0.0192 | 2.15 | 10.791 | 15 |
| 16 | O 11 | 0.0200 0.0000 0.0000 | 4.56 | 23.195 | 15 |
| 17 | O 11 | 0.0080 0.0183 −0.0000 | 8.33 | 43.610 | 15 |
| 18 | O 11 | −0.0021 −0.0050 0.0192 | 1.54 | 9.471 | 15 |
| 19 | O 13 | 0.0200 0.0000 0.0000 | 4.44 | 21.853 | 15 |
| 20 | O 13 | 0.0080 0.0183 −0.0000 | 6.95 | 35.945 | 15 |
| 21 | O 13 | −0.0021 −0.0050 0.0192 | 4.98 | 24.347 | 15 |
| 22 | O 15 | 0.0200 0.0000 0.0000 | 1.95 | 10.011 | 15 |
| 23 | O 15 | 0.0080 0.0183 −0.0000 | 12.42 | 62.525 | 15 |
| 24 | O 15 | −0.0021 −0.0050 0.0192 | 2.17 | 12.308 | 15 |
| 25 | O 17 | 0.0200 0.0000 0.0000 | 4.71 | 23.640 | 15 |
| 26 | O 17 | 0.0080 0.0183 −0.0000 | 1.50 | 7.498 | 15 |
| 27 | O 17 | −0.0021 −0.0050 0.0192 | 6.27 | 33.369 | 15 |
| 28 | O 19 | 0.0200 0.0000 0.0000 | 2.05 | 12.436 | 15 |
| 29 | O 19 | 0.0080 0.0183 −0.0000 | 7.12 | 37.922 | 15 |
| 30 | O 19 | −0.0021 −0.0050 0.0192 | 6.75 | 32.253 | 15 |
| 31 | O 21 | 0.0200 0.0000 0.0000 | 8.01 | 38.680 | 15 |
| 32 | O 21 | 0.0080 0.0183 −0.0000 | 4.94 | 25.469 | 15 |
| 33 | O 21 | −0.0021 −0.0050 0.0192 | 2.46 | 11.277 | 15 |
| 34 | O 23 | 0.0200 0.0000 0.0000 | 2.77 | 15.079 | 15 |
| 35 | O 23 | 0.0080 0.0183 −0.0000 | 6.17 | 29.245 | 15 |
| 36 | O 23 | −0.0021 −0.0050 0.0192 | 1.69 | 8.409 | 15 |
| 37 | O 25 | 0.0200 0.0000 0.0000 | 5.18 | 23.990 | 15 |
| 38 | O 25 | 0.0080 0.0183 −0.0000 | 1.82 | 9.335 | 15 |
| 39 | O 25 | −0.0021 −0.0050 0.0192 | 3.87 | 18.480 | 15 |
| 40 | O 27 | 0.0200 0.0000 0.0000 | 5.92 | 29.774 | 15 |
| 41 | O 27 | 0.0080 0.0183 −0.0000 | 2.22 | 10.628 | 15 |
| 42 | O 27 | −0.0021 −0.0050 0.0192 | 3.16 | 16.337 | 15 |
| 43 | O 29 | 0.0200 0.0000 0.0000 | 1.90 | 10.072 | 15 |
| 44 | O 29 | 0.0080 0.0183 −0.0000 | 6.39 | 30.670 | 15 |
| 45 | O 29 | −0.0021 −0.0050 0.0192 | 6.46 | 33.557 | 15 |
| 46 | O 31 | 0.0200 0.0000 0.0000 | 5.24 | 27.682 | 15 |
| 47 | O 31 | 0.0080 0.0183 −0.0000 | 7.70 | 39.675 | 15 |
| 48 | O 31 | −0.0021 −0.0050 0.0192 | 2.20 | 11.009 | 15 |
| 49 | O 33 | 0.0200 0.0000 0.0000 | 2.65 | 14.383 | 15 |
| 50 | O 33 | 0.0080 0.0183 −0.0000 | 2.71 | 15.045 | 15 |
| 51 | O 33 | −0.0021 −0.0050 0.0192 | 5.78 | 27.765 | 15 |
| 52 | O 35 | 0.0200 0.0000 0.0000 | 1.78 | 8.768 | 15 |
| 53 | O 35 | 0.0080 0.0183 −0.0000 | 3.88 | 18.144 | 15 |
| 54 | O 35 | −0.0021 −0.0050 0.0192 | 7.36 | 36.403 | 15 |
| 55 | O 37 | 0.0200 0.0000 0.0000 | 2.10 | 9.518 | 15 |
| 56 | O 37 | 0.0080 0.0183 −0.0000 | 2.26 | 11.833 | 15 |
| 57 | O 37 | −0.0021 −0.0050 0.0192 | 10.14 | 48.747 | 15 |
| 58 | O 39 | 0.0200 0.0000 0.0000 | 9.36 | 43.937 | 15 |
| 59 | O 39 | 0.0080 0.0183 −0.0000 | 2.13 | 11.463 | 15 |
| 60 | O 39 | −0.0021 −0.0050 0.0192 | 2.98 | 14.061 | 15 |
| 61 | O 41 | 0.0200 0.0000 0.0000 | 7.39 | 35.507 | 15 |
| 62 | O 41 | 0.0080 0.0183 −0.0000 | 2.79 | 12.548 | 15 |
| 63 | O 41 | −0.0021 −0.0050 0.0192 | 2.43 | 13.622 | 15 |
| 64 | O 43 | 0.0200 0.0000 0.0000 | 5.80 | 29.320 | 15 |
| 65 | O 43 | 0.0080 0.0183 −0.0000 | 2.00 | 10.011 | 15 |
| 66 | O 43 | −0.0021 −0.0050 0.0192 | 3.17 | 15.173 | 15 |
| 67 | O 45 | 0.0200 0.0000 0.0000 | 1.62 | 8.639 | 15 |
| 68 | O 45 | 0.0080 0.0183 −0.0000 | 1.79 | 9.726 | 15 |
| 69 | O 45 | −0.0021 −0.0050 0.0192 | 9.55 | 50.691 | 15 |
| 70 | O 47 | 0.0200 0.0000 0.0000 | 2.38 | 11.620 | 15 |
| 71 | O 47 | 0.0080 0.0183 −0.0000 | 5.28 | 26.012 | 15 |
| 72 | O 47 | −0.0021 −0.0050 0.0192 | 2.27 | 12.107 | 15 |
| 73 | O 49 | 0.0200 0.0000 0.0000 | 1.82 | 10.407 | 15 |
| 74 | O 49 | 0.0080 0.0183 −0.0000 | 2.06 | 11.462 | 15 |
| 75 | O 49 | −0.0021 −0.0050 0.0192 | 3.80 | 19.503 | 15 |
| 76 | O 51 | 0.0200 0.0000 0.0000 | 2.61 | 13.449 | 15 |
| 77 | O 51 | 0.0080 0.0183 −0.0000 | 1.31 | 7.076 | 15 |
| 78 | O 51 | −0.0021 −0.0050 0.0192 | 6.35 | 32.180 | 15 |
| 79 | O 53 | 0.0200 0.0000 0.0000 | 7.69 | 40.186 | 15 |
| 80 | O 53 | 0.0080 0.0183 −0.0000 | 1.09 | 5.382 | 15 |
| 81 | O 53 | −0.0021 −0.0050 0.0192 | 0.95 | 5.244 | 15 |
| 82 | O 55 | 0.0200 0.0000 0.0000 | 4.18 | 20.494 | 15 |
| 83 | O 55 | 0.0080 0.0183 −0.0000 | 1.18 | 6.220 | 15 |
| 84 | O 55 | −0.0021 −0.0050 0.0192 | 9.16 | 48.635 | 15 |
| 85 | S 57 | 0.0200 0.0000 0.0000 | 13.11 | 64.723 | 15 |
| 86 | S 57 | 0.0080 0.0183 −0.0000 | 20.39 | 103.176 | 15 |
| 87 | S 57 | −0.0021 −0.0050 0.0192 | 12.83 | 65.378 | 15 |
| 88 | S 59 | 0.0200 0.0000 0.0000 | 16.02 | 81.542 | 15 |
| 89 | S 59 | 0.0080 0.0183 −0.0000 | 15.37 | 76.511 | 15 |
| 90 | S 59 | −0.0021 −0.0050 0.0192 | 13.15 | 64.892 | 15 |
| 91 | S 61 | 0.0200 0.0000 0.0000 | 13.55 | 66.732 | 15 |
| 92 | S 61 | 0.0080 0.0183 −0.0000 | 13.81 | 68.851 | 15 |
| 93 | S 61 | −0.0021 −0.0050 0.0192 | 13.61 | 66.711 | 15 |
| 94 | S 63 | 0.0200 0.0000 0.0000 | 16.00 | 80.895 | 15 |
| 95 | S 63 | 0.0080 0.0183 −0.0000 | 14.42 | 70.485 | 15 |
| 96 | S 63 | −0.0021 −0.0050 0.0192 | 15.35 | 77.149 | 15 |
| 97 | S 65 | 0.0200 0.0000 0.0000 | 13.07 | 65.573 | 15 |
| 98 | S 65 | 0.0080 0.0183 −0.0000 | 14.19 | 71.077 | 15 |
| 99 | S 65 | −0.0021 −0.0050 0.0192 | 15.05 | 72.836 | 15 |
| 100 | S 67 | 0.0200 0.0000 0.0000 | 13.83 | 70.285 | 15 |
| 101 | S 67 | 0.0080 0.0183 −0.0000 | 17.41 | 86.634 | 15 |
| 102 | S 67 | −0.0021 −0.0050 0.0192 | 12.93 | 65.647 | 15 |
| 103 | S 69 | 0.0200 0.0000 0.0000 | 10.98 | 54.065 | 15 |
| 104 | S 69 | 0.0080 0.0183 −0.0000 | 2.33 | 11.679 | 15 |
| 105 | S 69 | −0.0021 −0.0050 0.0192 | 11.21 | 52.678 | 15 |
| 106 | Ti 71 | 0.0200 0.0000 0.0000 | 4.51 | 22.139 | 15 |
| 107 | Ti 71 | 0.0080 0.0183 −0.0000 | 4.31 | 21.528 | 15 |
| 108 | Ti 71 | −0.0021 −0.0050 0.0192 | 5.56 | 28.104 | 15 |
| 109 | Ti 73 | 0.0200 0.0000 0.0000 | 4.77 | 24.053 | 15 |
| 110 | Ti 73 | 0.0080 0.0183 −0.0000 | 4.00 | 19.649 | 15 |
| 111 | Ti 73 | −0.0021 −0.0050 0.0192 | 6.27 | 31.090 | 15 |
| 112 | Sn 75 | 0.0200 0.0000 0.0000 | 5.03 | 25.296 | 15 |
| 113 | Sn 75 | 0.0080 0.0183 −0.0000 | 4.65 | 23.704 | 15 |
| 114 | Sn 75 | −0.0021 −0.0050 0.0192 | 6.19 | 29.489 | 15 |
| 115 | Sn 77 | 0.0200 0.0000 0.0000 | 1.61 | 7.981 | 15 |
| 116 | Sn 77 | 0.0080 0.0183 −0.0000 | 1.81 | 7.356 | 15 |
| 117 | Sn 77 | −0.0021 −0.0050 0.0192 | 1.98 | 9.486 | 15 |
| 118 | Sn 79 | 0.0200 0.0000 0.0000 | 1.12 | 5.191 | 15 |
| 119 | Sn 79 | 0.0080 0.0183 −0.0000 | 1.51 | 8.217 | 15 |
| 120 | Sn 79 | −0.0021 −0.0050 0.0192 | 1.92 | 8.627 | 15 |
| 121 | O 1 | −0.0200 −0.0000 −0.0000 | 9.25 | 49.285 | 15 |
| 122 | O 1 | −0.0080 −0.0183 0.0000 | 1.62 | 9.046 | 15 |
| 123 | O 1 | 0.0021 0.0050 −0.0192 | 1.62 | 8.110 | 15 |
| 124 | O 3 | −0.0200 −0.0000 −0.0000 | 2.78 | 13.946 | 15 |
| 125 | O 3 | −0.0080 −0.0183 0.0000 | 2.51 | 13.205 | 15 |
| 126 | O 3 | 0.0021 0.0050 −0.0192 | 9.14 | 43.834 | 15 |
| 127 | O 5 | −0.0200 −0.0000 −0.0000 | 1.94 | 10.316 | 15 |
| 128 | O 5 | −0.0080 −0.0183 0.0000 | 13.54 | 69.548 | 15 |
| 129 | O 5 | 0.0021 0.0050 −0.0192 | 2.04 | 10.347 | 15 |
| 130 | O 7 | −0.0200 −0.0000 −0.0000 | 7.30 | 35.489 | 15 |
| 131 | O 7 | −0.0080 −0.0183 0.0000 | 4.98 | 24.909 | 15 |
| 132 | O 7 | 0.0021 0.0050 −0.0192 | 3.64 | 18.969 | 15 |
| 133 | O 9 | −0.0200 −0.0000 −0.0000 | 2.90 | 13.468 | 15 |
| 134 | O 9 | −0.0080 −0.0183 0.0000 | 4.64 | 24.513 | 15 |
| 135 | O 9 | 0.0021 0.0050 −0.0192 | 2.16 | 10.765 | 15 |
| 136 | O 11 | −0.0200 −0.0000 −0.0000 | 4.58 | 22.460 | 15 |
| 137 | O 11 | −0.0080 −0.0183 0.0000 | 8.28 | 39.477 | 15 |
| 138 | O 11 | 0.0021 0.0050 −0.0192 | 2.32 | 9.792 | 15 |
| 139 | O 13 | −0.0200 −0.0000 −0.0000 | 4.36 | 22.175 | 15 |
| 140 | O 13 | −0.0080 −0.0183 0.0000 | 6.73 | 32.494 | 15 |
| 141 | O 13 | 0.0021 0.0050 −0.0192 | 4.99 | 25.504 | 15 |
| 142 | O 15 | −0.0200 −0.0000 −0.0000 | 2.08 | 10.132 | 15 |
| 143 | O 15 | −0.0080 −0.0183 0.0000 | 11.01 | 54.733 | 15 |
| 144 | O 15 | 0.0021 0.0050 −0.0192 | 2.74 | 12.225 | 15 |
| 145 | O 17 | −0.0200 −0.0000 −0.0000 | 4.63 | 23.027 | 15 |
| 146 | O 17 | −0.0080 −0.0183 0.0000 | 1.51 | 7.613 | 15 |
| 147 | O 17 | 0.0021 0.0050 −0.0192 | 6.52 | 30.544 | 15 |
| 148 | O 19 | −0.0200 −0.0000 −0.0000 | 2.92 | 12.465 | 15 |
| 149 | O 19 | −0.0080 −0.0183 0.0000 | 7.27 | 34.097 | 15 |
| 150 | O 19 | 0.0021 0.0050 −0.0192 | 6.53 | 34.199 | 15 |
| 151 | O 21 | −0.0200 −0.0000 −0.0000 | 8.32 | 43.050 | 15 |
| 152 | O 21 | −0.0080 −0.0183 0.0000 | 5.22 | 25.360 | 15 |
| 153 | O 21 | 0.0021 0.0050 −0.0192 | 2.03 | 11.163 | 15 |
| 154 | O 23 | −0.0200 −0.0000 −0.0000 | 3.27 | 15.139 | 15 |
| 155 | O 23 | −0.0080 −0.0183 0.0000 | 5.89 | 31.081 | 15 |
| 156 | O 23 | 0.0021 0.0050 −0.0192 | 1.66 | 8.309 | 15 |
| 157 | O 25 | −0.0200 −0.0000 −0.0000 | 4.73 | 25.606 | 15 |
| 158 | O 25 | −0.0080 −0.0183 0.0000 | 1.94 | 9.439 | 15 |
| 159 | O 25 | 0.0021 0.0050 −0.0192 | 3.69 | 19.303 | 15 |
| 160 | O 27 | −0.0200 −0.0000 −0.0000 | 6.16 | 30.662 | 15 |
| 161 | O 27 | −0.0080 −0.0183 0.0000 | 2.03 | 10.638 | 15 |
| 162 | O 27 | 0.0021 0.0050 −0.0192 | 3.49 | 16.913 | 15 |
| 163 | O 29 | −0.0200 −0.0000 −0.0000 | 2.11 | 9.999 | 15 |
| 164 | O 29 | −0.0080 −0.0183 0.0000 | 6.37 | 33.177 | 15 |
| 165 | O 29 | 0.0021 0.0050 −0.0192 | 6.50 | 31.307 | 15 |
| 166 | O 31 | −0.0200 −0.0000 −0.0000 | 5.47 | 25.928 | 15 |
| 167 | O 31 | −0.0080 −0.0183 0.0000 | 7.43 | 36.030 | 15 |
| 168 | O 31 | 0.0021 0.0050 −0.0192 | 2.17 | 10.869 | 15 |
| 169 | O 33 | −0.0200 −0.0000 −0.0000 | 3.08 | 14.266 | 15 |
| 170 | O 33 | −0.0080 −0.0183 0.0000 | 3.23 | 14.666 | 15 |
| 171 | O 33 | 0.0021 0.0050 −0.0192 | 5.85 | 30.373 | 15 |
| 172 | O 35 | −0.0200 −0.0000 −0.0000 | 1.72 | 8.694 | 15 |
| 173 | O 35 | −0.0080 −0.0183 0.0000 | 3.49 | 18.724 | 15 |
| 174 | O 35 | 0.0021 0.0050 −0.0192 | 6.53 | 33.055 | 15 |
| 175 | O 37 | −0.0200 −0.0000 −0.0000 | 1.68 | 9.405 | 15 |
| 176 | O 37 | −0.0080 −0.0183 0.0000 | 2.47 | 11.876 | 15 |
| 177 | O 37 | 0.0021 0.0050 −0.0192 | 8.23 | 43.192 | 15 |
| 178 | O 39 | −0.0200 −0.0000 −0.0000 | 9.40 | 49.931 | 15 |
| 179 | O 39 | −0.0080 −0.0183 0.0000 | 2.42 | 11.268 | 15 |
| 180 | O 39 | 0.0021 0.0050 −0.0192 | 2.72 | 14.425 | 15 |
| 181 | O 41 | −0.0200 −0.0000 −0.0000 | 7.67 | 39.860 | 15 |
| 182 | O 41 | −0.0080 −0.0183 0.0000 | 2.21 | 12.467 | 15 |
| 183 | O 41 | 0.0021 0.0050 −0.0192 | 2.95 | 13.270 | 15 |
| 184 | O 43 | −0.0200 −0.0000 −0.0000 | 5.75 | 28.449 | 15 |
| 185 | O 43 | −0.0080 −0.0183 0.0000 | 2.00 | 9.996 | 15 |
| 186 | O 43 | 0.0021 0.0050 −0.0192 | 2.94 | 15.375 | 15 |
| 187 | O 45 | −0.0200 −0.0000 −0.0000 | 1.82 | 8.529 | 15 |
| 188 | O 45 | −0.0080 −0.0183 0.0000 | 2.14 | 9.889 | 15 |
| 189 | O 45 | 0.0021 0.0050 −0.0192 | 9.65 | 45.392 | 15 |
| 190 | O 47 | −0.0200 −0.0000 −0.0000 | 2.28 | 11.733 | 15 |
| 191 | O 47 | −0.0080 −0.0183 0.0000 | 5.51 | 27.968 | 15 |
| 192 | O 47 | 0.0021 0.0050 −0.0192 | 2.55 | 12.021 | 15 |
| 193 | O 49 | −0.0200 −0.0000 −0.0000 | 2.32 | 10.298 | 15 |
| 194 | O 49 | −0.0080 −0.0183 0.0000 | 2.60 | 11.793 | 15 |
| 195 | O 49 | 0.0021 0.0050 −0.0192 | 3.86 | 18.744 | 15 |
| 196 | O 51 | −0.0200 −0.0000 −0.0000 | 2.66 | 12.914 | 15 |
| 197 | O 51 | −0.0080 −0.0183 0.0000 | 1.52 | 7.107 | 15 |
| 198 | O 51 | 0.0021 0.0050 −0.0192 | 6.20 | 30.599 | 15 |
| 199 | O 53 | −0.0200 −0.0000 −0.0000 | 7.73 | 36.970 | 15 |
| 200 | O 53 | −0.0080 −0.0183 0.0000 | 0.97 | 4.947 | 15 |
| 201 | O 53 | 0.0021 0.0050 −0.0192 | 1.15 | 5.249 | 15 |
| 202 | O 55 | −0.0200 −0.0000 −0.0000 | 4.14 | 21.088 | 15 |
| 203 | O 55 | −0.0080 −0.0183 0.0000 | 1.23 | 5.808 | 15 |
| 204 | O 55 | 0.0021 0.0050 −0.0192 | 9.27 | 43.568 | 15 |
| 205 | S 57 | −0.0200 −0.0000 −0.0000 | 13.30 | 67.361 | 15 |
| 206 | S 57 | −0.0080 −0.0183 0.0000 | 19.13 | 94.586 | 15 |
| 207 | S 57 | 0.0021 0.0050 −0.0192 | 13.70 | 67.333 | 15 |
| 208 | S 59 | −0.0200 −0.0000 −0.0000 | 15.63 | 76.805 | 15 |
| 209 | S 59 | −0.0080 −0.0183 0.0000 | 15.59 | 78.415 | 15 |
| 210 | S 59 | 0.0021 0.0050 −0.0192 | 12.76 | 64.715 | 15 |
| 211 | S 61 | −0.0200 −0.0000 −0.0000 | 13.15 | 66.763 | 15 |
| 212 | S 61 | −0.0080 −0.0183 0.0000 | 14.26 | 71.587 | 15 |
| 213 | S 61 | 0.0021 0.0050 −0.0192 | 14.08 | 71.827 | 15 |
| 214 | S 63 | −0.0200 −0.0000 −0.0000 | 15.23 | 75.378 | 15 |
| 215 | S 63 | −0.0080 −0.0183 0.0000 | 14.14 | 72.389 | 15 |
| 216 | S 63 | 0.0021 0.0050 −0.0192 | 15.60 | 77.645 | 15 |
| 217 | S 65 | −0.0200 −0.0000 −0.0000 | 12.28 | 61.225 | 15 |
| 218 | S 65 | −0.0080 −0.0183 0.0000 | 14.55 | 72.692 | 15 |
| 219 | S 65 | 0.0021 0.0050 −0.0192 | 14.97 | 77.349 | 15 |
| 220 | S 67 | −0.0200 −0.0000 −0.0000 | 13.60 | 66.929 | 15 |
| 221 | S 67 | −0.0080 −0.0183 0.0000 | 18.76 | 94.343 | 15 |
| 222 | S 67 | 0.0021 0.0050 −0.0192 | 14.52 | 71.709 | 15 |
| 223 | S 69 | −0.0200 −0.0000 −0.0000 | 11.18 | 56.781 | 15 |
| 224 | S 69 | −0.0080 −0.0183 0.0000 | 2.56 | 12.771 | 15 |
| 225 | S 69 | 0.0021 0.0050 −0.0192 | 10.90 | 57.937 | 15 |
| 226 | Ti 71 | −0.0200 −0.0000 −0.0000 | 4.31 | 21.996 | 15 |
| 227 | Ti 71 | −0.0080 −0.0183 0.0000 | 4.26 | 21.345 | 15 |
| 228 | Ti 71 | 0.0021 0.0050 −0.0192 | 5.80 | 28.737 | 15 |
| 229 | Ti 73 | −0.0200 −0.0000 −0.0000 | 4.88 | 24.166 | 15 |
| 230 | Ti 73 | −0.0080 −0.0183 0.0000 | 3.82 | 19.484 | 15 |
| 231 | Ti 73 | 0.0021 0.0050 −0.0192 | 6.49 | 32.851 | 15 |
| 232 | Sn 75 | −0.0200 −0.0000 −0.0000 | 5.02 | 25.230 | 15 |
| 233 | Sn 75 | −0.0080 −0.0183 0.0000 | 4.83 | 23.766 | 15 |
| 234 | Sn 75 | 0.0021 0.0050 −0.0192 | 5.40 | 28.673 | 15 |
| 235 | Sn 77 | −0.0200 −0.0000 −0.0000 | 1.47 | 7.462 | 15 |
| 236 | Sn 77 | −0.0080 −0.0183 0.0000 | 1.11 | 7.260 | 15 |
| 237 | Sn 77 | 0.0021 0.0050 −0.0192 | 1.80 | 9.468 | 15 |
| 238 | Sn 79 | −0.0200 −0.0000 −0.0000 | 0.90 | 4.945 | 15 |
| 239 | Sn 79 | −0.0080 −0.0183 0.0000 | 1.66 | 7.568 | 15 |
| 240 | Sn 79 | 0.0021 0.0050 −0.0192 | 1.69 | 9.478 | 15 |

## The run that the report quotes

```
DAV:   9    -0.775586657881E+03   -0.89248E-04   -0.15474E-03 11136   0.265E-01    0.203E-02
DAV:  10    -0.775586709792E+03   -0.51911E-04   -0.71103E-04 10920   0.181E-01    0.152E-02
DAV:  11    -0.775586739153E+03   -0.29361E-04   -0.29161E-04  8840   0.118E-01    0.925E-03
DAV:  12    -0.775586731746E+03    0.74077E-05   -0.13453E-04  8416   0.775E-02    0.693E-03
DAV:  13    -0.775586746904E+03   -0.15158E-04   -0.60029E-05  7224   0.519E-02    0.260E-03
DAV:  14    -0.775586749755E+03   -0.28510E-05   -0.26886E-05  6512   0.362E-02    0.266E-03
DAV:  15    -0.775586747985E+03    0.17700E-05   -0.12360E-05  5864   0.265E-02
   1 F= -.77558675E+03 E0= -.77558675E+03  d E =-.146567E-15
```

```
  FREE ENERGIE OF THE ION-ELECTRON SYSTEM (eV)
  ---------------------------------------------------
  free  energy   TOTEN  =      -775.58674798 eV

  energy  without entropy=     -775.58674798  energy(sigma->0) =     -775.58674798
 POSITION                                       TOTAL-FORCE (eV/Angst)
 -----------------------------------------------------------------------------------
      1.48810     -0.66693     11.16770        -0.021179     -0.000451     -0.003127
      6.41764     -0.66422     11.17615        -0.020345     -0.000813     -0.002624
      9.32799      4.63368      6.90595        -0.007288     -0.012245      0.029025
      4.39845      4.63098      6.89750        -0.001027     -0.009801      0.018822
     12.17937      8.06822      4.33285         0.317528      1.209805      0.056795
      7.24982      8.06551      4.32441        -0.008944      0.006951     -0.003247
     10.51337      6.39976      4.91697         0.306904      0.180882     -0.129353
      5.58383      6.39706      4.90853         0.002352      0.006148     -0.008354
      3.26394      5.44896      8.86978         0.008764     -0.013548      0.001450
      8.19348      5.45166      8.87823         0.007577     -0.013996      0.003049
      9.19430     -1.23559     10.25985         0.004743      0.012374      0.020755
      4.26476     -1.23829     10.25140         0.006006      0.013769      0.022462
      2.94021      4.93813      0.74768        -0.004243      0.009750     -0.004148
      7.86975      4.94084      0.75613        -0.005524      0.008773     -0.003173
      1.81302      1.35427      4.26579        -0.002819     -0.029702      0.014361
      6.74256      1.35698      4.27424         0.001980     -0.026796      0.011506
      1.73323     -0.53661      6.55267        -0.004215      0.001895      0.011957
      6.66277     -0.53390      6.56111         0.011062     -0.002548      0.002814
      1.99825     -1.82464      8.54819         0.020492      0.011132     -0.011986
      6.92779     -1.82194      8.55663         0.022670      0.015405     -0.016137
      3.45803      2.99346      4.83640        -0.002675      0.004016     -0.008031
      8.38757      2.99617      4.84485        -0.016364     -0.006221     -0.010630
     12.94514      7.38301      0.54327         0.014422     -0.013467     -0.006330
      8.01560      7.38031      0.53483         0.010836     -0.015854     -0.003923
      9.77605      3.66437      9.06106        -0.012408      0.005006     -0.002218
      4.84651      3.66166      9.05262        -0.014242      0.007700     -0.003796
      2.93730      5.80613      4.94319        -0.033178      0.219604     -0.065042
      7.86684      5.80884      4.95163        -0.018674      0.001675      0.001005
     10.00118      1.03757     10.08534         0.006257     -0.010727      0.003585
      5.07164      1.03486     10.07689         0.006419     -0.011791      0.005225
      2.69282      3.29003      7.90370         0.008594     -0.002848      0.003393
      7.62236      3.29274      7.91214         0.005360     -0.005507      0.003818
     10.55725      3.21398      0.40709         0.013082      0.007658     -0.009433
      5.62771      3.21127      0.39865         0.012380      0.009373     -0.005512
     11.76296      6.28990      2.82739         0.071183      0.180580      0.159085
      6.83341      6.28720      2.81895        -0.004759     -0.011520     -0.018588
      2.15247      3.24328      2.81714        -0.008788      0.002627     -0.031363
      7.08202      3.24599      2.82558        -0.012210      0.004634     -0.027468
      3.93036     -0.87822      7.44145        -0.021678      0.017692     -0.005424
      8.85990     -0.87551      7.44989        -0.015877      0.013836     -0.013131
     10.00725      6.02912      0.51962        -0.010918     -0.011079      0.006669
      5.07770      6.02641      0.51117        -0.008040     -0.010671      0.009760
     11.02826      3.56791      5.04726         0.013328     -0.023528     -0.010760
      6.09872      3.56520      5.03882         0.009151     -0.010986     -0.009401
      2.29778      2.83157     10.45589         0.004304      0.006691      0.019796
      7.22733      2.83428     10.46433         0.003622      0.006580      0.019724
      2.41840      0.56294      8.61589        -0.003794      0.001237      0.006595
      7.34794      0.56565      8.62433        -0.000024     -0.007043      0.001187
     10.27590      1.76186      7.30755         0.004549     -0.004961     -0.010711
      5.34636      1.75915      7.29911         0.012196      0.005688      0.006385
      9.57251      4.63906      3.10072        -0.000085     -0.007901     -0.012810
      4.64297      4.63635      3.09228         0.010143      0.003994     -0.004974
      4.32818      0.68582      2.03095         0.012725     -0.010516      0.005311
      9.25773      0.68852      2.03939         0.005892     -0.007419      0.008820
      1.30297     -0.11230      0.70793        -0.005125      0.003630      0.028965
      6.23251     -0.10960      0.71637        -0.001974      0.002744      0.021984
     11.82661      6.71527      4.25895        -0.733473     -1.934728     -0.049363
      6.88905      6.69424      4.25052         0.017459     -0.019285      0.025750
      0.13810     -0.19733     10.88851         0.005028     -0.001602     -0.001868
      5.06764     -0.19462     10.89696         0.003796     -0.002607     -0.006606
      8.70857      4.28252      8.20191        -0.002171      0.014564     -0.024860
      3.77902      4.27981      8.19347        -0.007382      0.009016     -0.016213
      2.51895     -0.67510      7.78604         0.003187     -0.017362      0.006788
      7.44849     -0.67239      7.79448        -0.007196     -0.016178      0.029814
      3.62386      6.12139      0.09564        -0.007132     -0.000473     -0.010113
      8.55340      6.12410      0.10409         0.001936      0.001034     -0.010750
      2.12892      2.75387      4.22379        -0.011281      0.048783      0.029788
      7.05846      2.75658      4.23223         0.014384      0.033870      0.027472
      0.52639     -0.20487      1.91986         0.007220      0.003943     -0.038758
      5.45593     -0.20216      1.92831        -0.008876      0.009181     -0.029437
      1.22529      2.15994      8.71460        -0.001602      0.009660      0.011011
      6.15483      2.16265      8.72305        -0.005856      0.010039      0.005900
      9.45039      4.71368      4.84602         0.087081      0.087184     -0.023140
      4.52084      4.71097      4.83758        -0.039729      0.014491     -0.006154
     11.00680      4.71338      1.72529         0.003375      0.032334      0.037438
      6.07726      4.71068      1.71685        -0.000462      0.006671     -0.008498
      9.76529      0.37955      5.76978         0.038988      0.021839      0.017782
      4.83574      0.37685      5.76133        -0.016330     -0.014531     -0.013567
      2.56662     -2.65648     10.48129        -0.004203      0.002047     -0.007640
      7.49616     -2.65377     10.48973        -0.004888      0.002201     -0.007384
 -----------------------------------------------------------------------------------
    total drift:                                0.002932     -0.002209      0.000722
```

## Frequencies at the wave vectors that the supercell holds, in THz

(0.500, 0.500, 0.000): 1.00 1.17 1.50 1.65 1.90 1.98 2.03 2.05 2.20 2.27 2.38 2.59 2.68 2.82 2.93 3.02 3.34 3.46 3.60 3.79 3.89 3.98 4.11 4.34 4.37 4.67 4.79 4.83 4.83 5.09 5.17 5.28 5.42 5.50 5.71 5.77 5.88 6.09 6.33 6.39 6.75 6.90 6.97 7.18 7.27 7.48 7.74 7.78 7.97 8.31 8.50 8.70 8.79 9.02 9.32 9.62 9.89 10.03 11.20 11.59 12.27 12.61 12.86 13.38 13.40 13.53 13.82 14.24 14.31 14.40 14.74 14.91 15.31 15.86 17.18 17.28 17.49 17.64 17.75 17.82 18.24 18.33 18.39 18.55 18.79 19.17 19.23 19.49 19.66 19.74 19.93 20.28 23.48 25.53 28.29 28.81 29.25 29.32 29.53 29.93 30.46 30.53 30.67 30.83 31.15 31.32 32.12 33.04 33.16 33.58 34.47 34.63 34.70 34.95 35.39 36.58 37.34 38.18 39.35 39.69

Further known sources of error: the phonons' missing dipole–dipole term.
